# Phonons of Cs3TlCl6 in DFT: Cs5K5Rb6Tl5Au6Cl18F9

Calculated with VASP (r²SCAN+rVV10) and phonopy.

## The displacements

| Run | Atom | Displacement (Å) | Energy above the undisplaced cell (meV) | Restoring force over displacement (eV/Å²) | Electronic steps |
| --- | --- | --- | --- | --- | --- |
| 1 | Cl 1 | 0.0059 0.0000 0.0191 | 0.56 | 2.464 | 11 |
| 2 | Cl 1 | 0.0000 0.0200 0.0000 | 1.13 | 4.757 | 11 |
| 3 | Cl 5 | 0.0200 0.0000 0.0000 | 0.61 | 3.451 | 11 |
| 4 | Cl 5 | 0.0000 0.0200 0.0000 | 0.38 | 2.051 | 11 |
| 5 | Cl 5 | 0.0000 0.0000 0.0200 | 0.81 | 3.142 | 11 |
| 6 | Cl 13 | 0.0059 0.0000 0.0191 | 0.55 | 2.571 | 9 |
| 7 | Cl 13 | 0.0000 0.0200 0.0000 | 0.69 | 4.439 | 11 |
| 8 | Cl 17 | 0.0200 0.0000 0.0000 | 0.31 | 0.902 | 9 |
| 9 | Cl 17 | 0.0000 0.0200 0.0000 | 1.35 | 5.070 | 11 |
| 10 | Cl 17 | 0.0000 0.0000 0.0200 | 0.62 | 3.421 | 11 |
| 11 | Cl 25 | 0.0200 0.0000 0.0000 | 0.87 | 3.361 | 11 |
| 12 | Cl 25 | 0.0000 0.0200 0.0000 | 0.28 | 1.989 | 11 |
| 13 | Cl 25 | 0.0000 0.0000 0.0200 | 0.54 | 2.967 | 11 |
| 14 | Cl 33 | 0.0200 0.0000 0.0000 | 0.43 | 3.089 | 11 |
| 15 | Cl 33 | 0.0000 0.0200 0.0000 | 0.38 | 2.045 | 9 |
| 16 | Cl 33 | 0.0000 0.0000 0.0200 | 0.58 | 3.254 | 11 |
| 17 | Cl 41 | 0.0200 0.0000 0.0000 | 0.88 | 3.443 | 9 |
| 18 | Cl 41 | 0.0000 0.0200 0.0000 | 0.51 | 1.949 | 11 |
| 19 | Cl 41 | 0.0000 0.0000 0.0200 | 0.73 | 3.088 | 11 |
| 20 | Cs 49 | 0.0200 0.0000 0.0000 | 0.44 | 2.194 | 11 |
| 21 | Cs 49 | 0.0000 0.0200 0.0000 | 0.36 | 1.627 | 11 |
| 22 | Cs 49 | 0.0000 0.0000 0.0200 | 0.62 | 2.270 | 11 |
| 23 | Cs 57 | 0.0200 0.0000 0.0000 | 0.52 | 2.451 | 11 |
| 24 | Cs 57 | 0.0000 0.0200 0.0000 | 0.36 | 1.761 | 11 |
| 25 | Cs 57 | 0.0000 0.0000 0.0200 | 0.53 | 2.588 | 11 |
| 26 | Cs 65 | 0.0200 0.0000 0.0000 | 0.09 | 0.720 | 11 |
| 27 | Cs 65 | 0.0000 0.0200 0.0000 | 0.29 | 1.274 | 11 |
| 28 | Cs 65 | 0.0000 0.0000 0.0200 | 0.30 | 1.374 | 9 |
| 29 | Tl 73 | 0.0107 0.0169 0.0000 | 2.00 | 9.487 | 11 |
| 30 | Tl 73 | 0.0000 0.0000 0.0200 | 1.91 | 9.352 | 11 |
| 31 | Tl 77 | 0.0059 0.0000 0.0191 | 2.01 | 9.972 | 11 |
| 32 | Tl 77 | 0.0000 0.0200 0.0000 | 1.71 | 8.698 | 11 |
| 33 | Cl 1 | −0.0059 0.0000 −0.0191 | 0.50 | 2.458 | 11 |
| 34 | Cl 1 | 0.0000 −0.0200 0.0000 | 0.72 | 4.514 | 11 |
| 35 | Cl 5 | −0.0200 0.0000 0.0000 | 0.85 | 3.532 | 9 |
| 36 | Cl 5 | 0.0000 −0.0200 0.0000 | 0.52 | 2.055 | 11 |
| 37 | Cl 5 | 0.0000 0.0000 −0.0200 | 0.49 | 3.025 | 9 |
| 38 | Cl 13 | −0.0059 0.0000 −0.0191 | 0.54 | 2.569 | 11 |
| 39 | Cl 13 | 0.0000 −0.0200 0.0000 | 1.15 | 4.735 | 11 |
| 40 | Cl 17 | −0.0200 0.0000 0.0000 | 0.11 | 0.859 | 11 |
| 41 | Cl 17 | 0.0000 −0.0200 0.0000 | 0.70 | 4.832 | 11 |
| 42 | Cl 17 | 0.0000 0.0000 −0.0200 | 0.82 | 3.452 | 9 |
| 43 | Cl 25 | −0.0200 0.0000 0.0000 | 0.52 | 3.209 | 11 |
| 44 | Cl 25 | 0.0000 −0.0200 0.0000 | 0.57 | 1.940 | 11 |
| 45 | Cl 25 | 0.0000 0.0000 −0.0200 | 0.71 | 2.963 | 9 |
| 46 | Cl 33 | −0.0200 0.0000 0.0000 | 0.90 | 3.223 | 11 |
| 47 | Cl 33 | 0.0000 −0.0200 0.0000 | 0.52 | 2.135 | 11 |
| 48 | Cl 33 | 0.0000 0.0000 −0.0200 | 0.79 | 3.249 | 11 |
| 49 | Cl 41 | −0.0200 0.0000 0.0000 | 0.55 | 3.378 | 11 |
| 50 | Cl 41 | 0.0000 −0.0200 0.0000 | 0.37 | 2.073 | 11 |
| 51 | Cl 41 | 0.0000 0.0000 −0.0200 | 0.56 | 3.004 | 11 |
| 52 | Cs 49 | −0.0200 0.0000 0.0000 | 0.51 | 2.214 | 11 |
| 53 | Cs 49 | 0.0000 −0.0200 0.0000 | 0.36 | 1.618 | 11 |
| 54 | Cs 49 | 0.0000 0.0000 −0.0200 | 0.36 | 2.283 | 9 |
| 55 | Cs 57 | −0.0200 0.0000 0.0000 | 0.53 | 2.416 | 11 |
| 56 | Cs 57 | 0.0000 −0.0200 0.0000 | 0.41 | 1.779 | 9 |
| 57 | Cs 57 | 0.0000 0.0000 −0.0200 | 0.59 | 2.634 | 11 |
| 58 | Cs 65 | −0.0200 0.0000 0.0000 | 0.27 | 0.729 | 11 |
| 59 | Cs 65 | 0.0000 −0.0200 0.0000 | 0.30 | 1.300 | 11 |
| 60 | Cs 65 | 0.0000 0.0000 −0.0200 | 0.30 | 1.363 | 9 |
| 61 | Tl 73 | −0.0107 −0.0169 0.0000 | 1.87 | 9.499 | 9 |
| 62 | Tl 77 | −0.0059 0.0000 −0.0191 | 2.05 | 9.974 | 11 |
| 63 | Tl 77 | 0.0000 −0.0200 0.0000 | 1.79 | 8.752 | 11 |
| 64 | Tl 73 | 0.0000 0.0000 −0.0200 | 1.91 | 9.349 | 11 |

## The run that the report quotes

```
DAV:   5    -0.147422504649E+04   -0.11316E-02   -0.64799E-03  5632   0.186E-01    0.169E-01
DAV:   6    -0.147422506344E+04   -0.16951E-04   -0.23471E-04  5376   0.445E-02    0.115E-01
DAV:   7    -0.147422513200E+04   -0.68557E-04   -0.15687E-04  5416   0.319E-02    0.281E-02
DAV:   8    -0.147422516594E+04   -0.33941E-04   -0.25396E-05  3944   0.979E-03    0.137E-02
DAV:   9    -0.147422516332E+04    0.26200E-05   -0.25134E-06  2392   0.765E-03    0.860E-03
DAV:  10    -0.147422515791E+04    0.54128E-05   -0.28437E-06  2344   0.628E-03    0.282E-03
DAV:  11    -0.147422515688E+04    0.10219E-05   -0.20553E-06  2208   0.643E-03
   1 F= -.14742252E+04 E0= -.14742252E+04  d E =-.715471E-11
```

```
  FREE ENERGIE OF THE ION-ELECTRON SYSTEM (eV)
  ---------------------------------------------------
  free  energy   TOTEN  =     -1474.22515688 eV

  energy  without entropy=    -1474.22515688  energy(sigma->0) =    -1474.22515688
 POSITION                                       TOTAL-FORCE (eV/Angst)
 -----------------------------------------------------------------------------------
      4.85628     11.52501     19.66828        -0.004928     -0.008833     -0.004553
      3.21374      1.26650      6.55609         0.005373      0.009378      0.001376
      3.21374      5.12925     19.66828        -0.000396     -0.001608     -0.010276
      4.85628      7.66226      6.55609        -0.005342      0.009391      0.001519
      3.64482      8.19630     17.72015         0.028558      0.013911     -0.044709
      4.42519      4.59521      8.50422        -0.006709     -0.003225      0.009276
      4.42519      4.59521      4.60796        -0.005565     -0.002849     -0.005566
      4.42519      1.80055     21.61641        -0.004614      0.002034      0.004171
      3.64482      8.19630     21.61641        -0.029964     -0.012627     -0.043330
      3.64482     10.99096      4.60796         0.005556     -0.002694     -0.005517
      3.64482     10.99096      8.50422         0.006781     -0.003381      0.009308
      4.42519      1.80055     17.72015        -0.007324      0.003691     -0.010820
      1.01513      9.87008     19.66828        -0.006351      0.017492     -0.010268
      7.05489      2.92143      6.55609         0.001786     -0.010960      0.001390
      7.05489      3.47433     19.66828         0.002361      0.011471     -0.004501
      1.01513      9.31718      6.55609        -0.001844     -0.010917      0.001567
      1.79046      1.12193     14.61380        -0.004430     -0.015558      0.005286
      6.27955     11.66958     11.61058         0.004409      0.015144     -0.003403
      6.27955     11.66958      1.50161         0.004343      0.016954      0.006983
      6.27955      7.51769     24.72277         0.004913     -0.014533     -0.001917
      1.79046      1.12193     24.72277        -0.004360     -0.016371     -0.005029
      1.79046      5.27382      1.50161        -0.004344      0.015870      0.007173
      1.79046      5.27382     11.61058        -0.004385      0.016108     -0.003155
      6.27955      7.51769     14.61380         0.004565     -0.017853      0.008692
      4.42798     10.69583     14.57380        -0.009235      0.006691      0.005664
      3.64203      2.09568     11.65057         0.008726     -0.007490     -0.003007
      3.64203      2.09568      1.46162         0.009559     -0.008368      0.005883
      3.64203      4.30007     24.76276         0.008473      0.006016     -0.002812
      4.42798     10.69583     24.76276        -0.008464      0.009447     -0.002608
      4.42798      8.49144      1.46162        -0.009652     -0.008033      0.006851
      4.42798      8.49144     11.65057        -0.008593     -0.007841     -0.002100
      3.64203      4.30007     14.57380         0.009582      0.009672      0.006014
      0.16013     10.66996     14.56295         0.012399      0.001780      0.006622
      7.90988      2.12155     11.66143        -0.011874     -0.002618     -0.003600
      7.90988      2.12155      1.45076        -0.012494     -0.003410      0.006674
      7.90988      4.27421     24.77362        -0.011598      0.001582     -0.003789
      0.16013     10.66996     24.77362         0.012062      0.004284     -0.003946
      0.16013      8.51730      1.45076         0.012476     -0.002816      0.007575
      0.16013      8.51730     11.66143         0.011882     -0.003162     -0.002818
      7.90988      4.27421     14.56295        -0.012967      0.004949      0.007229
      0.43856      6.74672     17.76770        -0.050182     -0.021416     -0.058736
      7.63146      6.04479      8.45668         0.009341      0.004208      0.006146
      7.63146      6.04479      4.65551         0.007967      0.003442     -0.002306
      7.63146      0.35096     21.56887         0.007417     -0.002925      0.000800
      0.43856      6.74672     21.56887         0.012378      0.006074     -0.031020
      0.43856     12.44055      4.65551        -0.008024      0.003592     -0.002430
      0.43856     12.44055      8.45668        -0.009296      0.004019      0.006000
      7.63146      0.35096     17.76770         0.010208     -0.004976     -0.007432
      2.52344     11.63057     17.14555         0.002213      0.004089     -0.004246
      5.54658      1.16094      9.07883        -0.002297      0.000141      0.003926
      5.54658      1.16094      4.03336        -0.002209     -0.000146     -0.007671
      5.54658      5.23481     22.19102        -0.003854      0.006228      0.006859
      2.52344     11.63057     22.19102         0.003836     -0.005050      0.008013
      2.52344      7.55670      4.03336         0.002246     -0.000044     -0.007944
      2.52344      7.55670      9.07883         0.002283      0.000098      0.003650
      5.54658      5.23481     17.14555        -0.005266     -0.005627     -0.003409
      1.46869      3.32084     17.33591         0.001612     -0.004217      0.004228
      6.60132      9.47067      8.88846        -0.000052     -0.000995     -0.003952
      6.60132      9.47067      4.22372        -0.000055     -0.000909     -0.000275
      6.60132      9.71660     22.00065        -0.003297     -0.004541      0.001250
      1.46869      3.32084     22.00065         0.000162      0.005000     -0.000198
      1.46869      3.07491      4.22372         0.000053     -0.000829     -0.000094
      1.46869      3.07491      8.88846         0.000063     -0.001146     -0.003755
      6.60132      9.71660     17.33591        -0.001616      0.007252      0.003782
      2.04646      7.49667     14.46259         0.005764      0.000696     -0.005872
      6.02355      5.29484     11.76179        -0.005236     -0.000931     -0.002386
      6.02355      5.29484      1.35040        -0.005114     -0.000076     -0.001430
      6.02355      1.10091     24.87398        -0.005201      0.000326     -0.000141
      2.04646      7.49667     24.87398         0.006257      0.001064     -0.006754
      2.04646     11.69060      1.35040         0.005150     -0.000917     -0.001213
      2.04646     11.69060     11.76179         0.005205     -0.000128     -0.002066
      6.02355      1.10091     14.46259        -0.005221      0.000586      0.000795
      6.30729      9.59363     13.11219        -0.005597      0.002516     -0.005019
      1.76272      3.19788     13.11219         0.006154     -0.002057     -0.003518
      1.76272      3.19788      0.00000         0.005744      0.001859     -0.003323
      6.30729      9.59363      0.00000        -0.006220     -0.002080     -0.005166
      2.05985      7.47483     19.64917         0.050505     -0.000746      0.194152
      6.00428      5.31668      6.55609        -0.003134     -0.001694     -0.004975
      6.00428      1.07908     19.66828        -0.004153      0.001246      0.009093
      2.06573     11.71243      6.55609         0.003098     -0.001702     -0.004898
 -----------------------------------------------------------------------------------
    total drift:                               -0.000226      0.000130     -0.000189
```

## Frequencies at the wave vectors that the supercell holds, in THz
